# Isotope shifts of the vibrations: Yb4Pb3Se3N12, polymorph S34

The nominal charges in Yb4Pb3Se3N12 are Yb +3, Pb +4, Se +4 and N -3.

Settings, polymorph S34 of Yb4Pb3Se3N12
Our DFT code, 500 eV, 0 K, no spin–orbit coupling; structure and forces: r²SCAN+rVV10 with a Hubbard U of 4.24 eV on Yb
U of 4.24 eV on Yb: the same as in the magnetic calculations, where it is matched to HSE06
collinear spins, 0.0 μB in the cell: opposed moments (2 Yb up, 2 Yb down), reached from a parallel start; the magnetic calculations found this polymorph's lowest order in another arrangement of its atoms, so it isn't used here
not calculated: anharmonicity, mixtures of isotopes

Largest harmonic isotope shift of an unmixed mode for each substitution, polymorph S34 of Yb4Pb3Se3N12
isotope  cm⁻¹    symmetry  element's share  shift (cm⁻¹)
¹⁵N      2412.5  A         100%             -81.23
⁸²Se     183.1   A         74%              -2.43
